# Searches of neighbouring compositions: Ba5MgZnFeAgBr18

DFT here is VASP in r²SCAN+rVV10. “The potential” is a learned interatomic potential.

Ba4MgZnFeAgBr16, as DFT relaxed it:
P1; a 6.826, b 9.330, c 12.325, α 100.4, β 91.1, γ 106.3
Ba 0.627 0.703 0.716
Ba 0.886 0.299 0.783
Ba 0.370 0.297 0.291
Ba 0.116 0.707 0.200
Mg 0.486 0.473 0.996
Zn 0.237 0.998 0.978
Fe 0.005 0.509 0.496
Ag 0.264 0.008 0.519
Br 0.114 0.381 0.040
Br 0.103 0.620 0.697
Br 0.553 0.215 0.026
Br 0.837 0.620 0.942
Br 0.527 0.003 0.679
Br 0.652 0.385 0.546
Br 0.025 0.997 0.819
Br 0.393 0.375 0.788
Br 0.920 0.757 0.473
Br 0.025 0.008 0.134
Br 0.361 0.624 0.452
Br 0.081 0.241 0.516
Br 0.585 0.618 0.197
Br 0.399 0.797 0.970
Br 0.902 0.386 0.296
Br 0.468 0.997 0.333
Ba has 9 or 10 Br at 3.16–3.81 Å; Mg has 5 Br at 2.55–2.66 Å; Zn has 4 Br at 2.40–2.48 Å; Fe has 6 Br at 2.47–2.75 Å; Ag has 4 Br at 2.66–2.80 Å.

The relaxation of Ba4MgZnFeAgBr16 on the coarser k-mesh, printed by the script:
step   energy/eV  volume/Å³  force/(eV/Å)  pressure/GPa  cycles
   1  -406.62421    728.348        0.1565         0.555      20
   2  -406.62355     743.01        0.1783         0.128      14
   3  -406.64455    733.079        0.1535         0.138      15
   4  -406.64462    741.253        0.0621        -0.137      12
   5  -406.65178    737.168        0.0414         0.021      12
   6  -406.65067    734.406        0.0683         0.083      12
   7  -406.65311     735.87        0.0383          0.15      10
   8  -406.64336      745.6        0.1061        -0.195      12
   9   -406.6538      738.7         0.032        -0.039      11

VASP's OSZICAR for Ba4MgZnFeAgBr16, on the final 4×3×2 k-mesh:
       N       E                     dE             d eps       ncg     rms          rms(c)
DAV:   1     0.257954946797E+04    0.25795E+04   -0.86353E+04  9870   0.179E+03
DAV:   2     0.177355878259E+03   -0.24022E+04   -0.23141E+04 11415   0.661E+02
DAV:   3    -0.393799083956E+03   -0.57115E+03   -0.54787E+03 14175   0.300E+02
DAV:   4    -0.460514239595E+03   -0.66715E+02   -0.63659E+02 15060   0.131E+02
DAV:   5    -0.466376527334E+03   -0.58623E+01   -0.55923E+01 14940   0.356E+01
DAV:   6    -0.467047717527E+03   -0.67119E+00   -0.64744E+00 14670   0.939E+00    0.235E+01
DAV:   7    -0.408187750056E+03    0.58860E+02   -0.55562E+01 12810   0.909E+01    0.111E+01
DAV:   8    -0.407116635438E+03    0.10711E+01   -0.71658E+00 14175   0.395E+01    0.894E+00
DAV:   9    -0.406910288329E+03    0.20635E+00   -0.13217E+00 13950   0.103E+01    0.756E+00
DAV:  10    -0.406583889829E+03    0.32640E+00   -0.13714E+00 12615   0.779E+00    0.407E+00
DAV:  11    -0.406676709626E+03   -0.92820E-01   -0.63012E-01 13320   0.662E+00    0.189E+00
DAV:  12    -0.406685471088E+03   -0.87615E-02   -0.55910E-02 12615   0.227E+00    0.126E+00
DAV:  13    -0.406689163448E+03   -0.36924E-02   -0.19177E-02 13770   0.135E+00    0.550E-01
DAV:  14    -0.406691137358E+03   -0.19739E-02   -0.12244E-02 12870   0.785E-01    0.192E-01
DAV:  15    -0.406691323476E+03   -0.18612E-03   -0.17636E-03 13965   0.386E-01    0.124E-01
DAV:  16    -0.406691315051E+03    0.84256E-05   -0.69969E-04 13440   0.386E-01    0.633E-02
DAV:  17    -0.406691313954E+03    0.10965E-05   -0.99666E-05 12210   0.134E-01    0.326E-02
DAV:  18    -0.406691338798E+03   -0.24844E-04   -0.55461E-05 10470   0.718E-02    0.109E-02
DAV:  19    -0.406691336267E+03    0.25309E-05   -0.51821E-06  6765   0.566E-02
   1 F= -.40669134E+03 E0= -.40669134E+03  d E =-.105169E-36  mag=     5.0000

Ba5MgZn2FeAgBr20, as DFT relaxed it:
P1; a 10.055, b 10.454, c 10.697, α 109.5, β 100.4, γ 109.2
Ba 0.162 0.390 0.351
Ba 0.319 0.430 0.958
Ba 0.564 0.166 0.222
Ba 0.708 0.199 0.824
Ba 0.923 0.713 0.144
Mg 0.779 0.603 0.591
Zn 0.503 0.758 0.837
Zn 0.378 0.834 0.339
Fe 0.080 0.974 0.579
Ag 0.962 0.013 0.914
Br 0.273 0.539 0.705
Br 0.800 0.531 0.805
Br 0.992 0.159 0.717
Br 0.444 0.970 0.882
Br 0.506 0.399 0.470
Br 0.343 0.164 0.700
Br 0.185 0.773 0.447
Br 0.057 0.835 0.737
Br 0.842 0.123 0.104
Br 0.605 0.053 0.475
Br 0.822 0.769 0.427
Br 0.433 0.621 0.299
Br 0.268 0.844 0.126
Br 0.072 0.060 0.381
Br 0.037 0.450 0.064
Br 0.883 0.426 0.452
Br 0.671 0.812 0.706
Br 0.605 0.751 0.054
Br 0.637 0.406 0.081
Br 0.247 0.189 0.094
Ba has 8 or 9 Br at 3.23–3.70 Å; Mg has 6 Br at 2.59–2.85 Å; Zn has 4 Br at 2.38–2.44 Å; Fe has 6 Br at 2.49–2.75 Å; Ag has 5 Br at 2.67–2.99 Å.

The relaxation of Ba5MgZn2FeAgBr20 on the coarser k-mesh, printed by the script:
step   energy/eV  volume/Å³  force/(eV/Å)  pressure/GPa  cycles
   1  -505.16475    937.011        0.1067         0.495      20
   2  -505.08852     955.87        0.4606        -0.254      15
   3  -505.18943     952.25        0.0281        -0.036      11
   4  -505.18935    946.348        0.0287         0.051      12

VASP's OSZICAR for Ba5MgZn2FeAgBr20, on the final 3×3×3 k-mesh:
       N       E                     dE             d eps       ncg     rms          rms(c)
DAV:   1     0.354811935445E+04    0.35481E+04   -0.10297E+05 11115   0.188E+03
DAV:   2     0.409390705339E+03   -0.31387E+04   -0.30237E+04 13920   0.702E+02
DAV:   3    -0.442721064028E+03   -0.85211E+03   -0.81884E+03 17955   0.344E+02
DAV:   4    -0.564216960653E+03   -0.12150E+03   -0.11653E+03 18480   0.164E+02
DAV:   5    -0.575404601872E+03   -0.11188E+02   -0.10612E+02 18330   0.468E+01
DAV:   6    -0.576888110233E+03   -0.14835E+01   -0.14300E+01 17970   0.125E+01    0.240E+01
DAV:   7    -0.507004764865E+03    0.69883E+02   -0.63772E+01 15990   0.858E+01    0.119E+01
DAV:   8    -0.505738242640E+03    0.12665E+01   -0.98797E+00 17940   0.424E+01    0.103E+01
DAV:   9    -0.505636220668E+03    0.10202E+00   -0.34890E+00 16935   0.213E+01    0.828E+00
DAV:  10    -0.505073750438E+03    0.56247E+00   -0.14305E+00 16545   0.971E+00    0.522E+00
DAV:  11    -0.505148455135E+03   -0.74705E-01   -0.11301E+00 16920   0.590E+00    0.291E+00
DAV:  12    -0.505173150917E+03   -0.24696E-01   -0.18757E-01 16890   0.513E+00    0.172E+00
DAV:  13    -0.505189971249E+03   -0.16820E-01   -0.37974E-02 16935   0.131E+00    0.984E-01
DAV:  14    -0.505191014805E+03   -0.10436E-02   -0.16993E-02 16470   0.805E-01    0.340E-01
DAV:  15    -0.505191803971E+03   -0.78917E-03   -0.79855E-03 17415   0.825E-01    0.157E-01
DAV:  16    -0.505191862798E+03   -0.58827E-04   -0.96607E-04 17505   0.174E-01    0.937E-02
DAV:  17    -0.505191864019E+03   -0.12206E-05   -0.51851E-04 16395   0.222E-01    0.446E-02
DAV:  18    -0.505191893828E+03   -0.29810E-04   -0.14077E-04 15855   0.733E-02    0.290E-02
DAV:  19    -0.505191888968E+03    0.48601E-05   -0.17575E-05  9450   0.542E-02
   1 F= -.50519189E+03 E0= -.50519189E+03  d E =-.107646E-28  mag=     5.0000

Ba6MgZnFeAgBr20, as DFT relaxed it:
P1; a 9.374, b 9.906, c 11.581, α 75.9, β 79.7, γ 68.7
Ba 0.888 0.078 0.961
Ba 0.855 0.570 0.185
Ba 0.311 0.014 0.187
Ba 0.807 0.002 0.411
Ba 0.658 0.551 0.626
Ba 0.193 0.415 0.795
Mg 0.425 0.413 0.392
Zn 0.161 0.212 0.520
Fe 0.777 0.791 0.810
Ag 0.459 0.469 0.047
Br 0.016 0.823 0.200
Br 0.458 0.619 0.202
Br 0.717 0.352 0.431
Br 0.120 0.446 0.382
Br 0.153 0.000 0.467
Br 0.625 0.791 0.374
Br 0.921 0.691 0.619
Br 0.332 0.589 0.546
Br 0.406 0.186 0.580
Br 0.763 0.039 0.704
Br 0.044 0.753 0.874
Br 0.521 0.808 0.773
Br 0.553 0.337 0.860
Br 0.975 0.277 0.691
Br 0.236 0.072 0.921
Br 0.656 0.885 0.017
Br 0.821 0.515 0.919
Br 0.201 0.390 0.074
Br 0.518 0.203 0.254
Br 0.929 0.210 0.178
Ba has 7 to 9 Br at 3.15–3.67 Å; Mg has 6 Br at 2.62–2.77 Å; Zn has 4 Br at 2.36–2.43 Å; Fe has 6 Br at 2.43–2.69 Å; Ag has 4 Br at 2.60–3.05 Å.

The relaxation of Ba6MgZnFeAgBr20 on the coarser k-mesh, printed by the script:
step   energy/eV  volume/Å³  force/(eV/Å)  pressure/GPa  cycles
   1  -528.41351    954.925        0.1254         0.527      20
   2  -528.41846    974.145        0.1472        -0.032      13
   3  -528.44248    970.042         0.071        -0.024      13
   4  -528.43647    960.456        0.1267         0.067      11
   5  -528.44531     966.84        0.0126         0.028      14

VASP's OSZICAR for Ba6MgZnFeAgBr20, on the final 3×3×2 k-mesh:
       N       E                     dE             d eps       ncg     rms          rms(c)
DAV:   1     0.342170495271E+04    0.34217E+04   -0.10220E+05  7680   0.174E+03
DAV:   2     0.309454191245E+03   -0.31123E+04   -0.30066E+04  9930   0.659E+02
DAV:   3    -0.486894432072E+03   -0.79635E+03   -0.76639E+03 12870   0.334E+02
DAV:   4    -0.591001415280E+03   -0.10411E+03   -0.99707E+02 13200   0.155E+02
DAV:   5    -0.600006823159E+03   -0.90054E+01   -0.85969E+01 13065   0.426E+01
DAV:   6    -0.601081622948E+03   -0.10748E+01   -0.10399E+01 12765   0.104E+01    0.243E+01
DAV:   7    -0.530425505297E+03    0.70656E+02   -0.61367E+01 11295   0.803E+01    0.120E+01
DAV:   8    -0.529099502501E+03    0.13260E+01   -0.89535E+00 12720   0.371E+01    0.944E+00
DAV:   9    -0.528803505047E+03    0.29600E+00   -0.16703E+00 12300   0.112E+01    0.784E+00
DAV:  10    -0.528331321941E+03    0.47218E+00   -0.19128E+00 11550   0.779E+00    0.433E+00
DAV:  11    -0.528444031966E+03   -0.11271E+00   -0.79674E-01 11655   0.633E+00    0.215E+00
DAV:  12    -0.528457727977E+03   -0.13696E-01   -0.75073E-02 12030   0.243E+00    0.137E+00
DAV:  13    -0.528463028899E+03   -0.53009E-02   -0.27621E-02 11970   0.128E+00    0.541E-01
DAV:  14    -0.528465965854E+03   -0.29370E-02   -0.13431E-02 11355   0.627E-01    0.176E-01
DAV:  15    -0.528466270164E+03   -0.30431E-03   -0.20696E-03 12165   0.315E-01    0.127E-01
DAV:  16    -0.528466233301E+03    0.36862E-04   -0.68712E-04 12285   0.275E-01    0.613E-02
DAV:  17    -0.528466302836E+03   -0.69535E-04   -0.11613E-04 10635   0.723E-02    0.343E-02
DAV:  18    -0.528466331343E+03   -0.28506E-04   -0.93934E-05 10080   0.836E-02    0.117E-02
DAV:  19    -0.528466330163E+03    0.11801E-05   -0.12459E-05  6165   0.369E-02
   1 F= -.52846633E+03 E0= -.52846633E+03  d E =-.408348E-16  mag=     5.0000

MgBr2, as DFT relaxed it:
P-3m1; a 3.825, b 3.825, c 6.273, α 90.0, β 90.0, γ 120.0
Mg 1a 0.000 0.000 0.000
Br 2d 0.333 0.667 0.239
Mg has 6 Br at 2.67 Å.

The relaxation of MgBr2 on the coarser k-mesh, printed by the script:
step  energy/eV  volume/Å³  force/(eV/Å)  pressure/GPa  cycles
   1  -35.29118     83.759        0.0008        -0.662       9
   2  -35.29744      82.09        0.0075        -0.438       7
   3  -35.29924     77.807        0.0164         0.276       9
   4  -35.30176     79.782        0.0007        -0.032       9
   5  -35.30188     79.479        0.0012         0.013       7

VASP's OSZICAR for MgBr2, on the final 7×7×4 k-mesh:
       N       E                     dE             d eps       ncg     rms          rms(c)
DAV:   1    -0.353129995439E+02   -0.35313E+02   -0.69893E-01  1824   0.260E+00    0.374E-01
DAV:   2    -0.353052838221E+02    0.77157E-02   -0.25569E-02  2496   0.482E-01    0.185E-01
DAV:   3    -0.353037919182E+02    0.14919E-02   -0.96862E-03  2192   0.238E-01    0.730E-02
DAV:   4    -0.353038008765E+02   -0.89583E-05   -0.43559E-04  2336   0.749E-02    0.227E-02
DAV:   5    -0.353037928579E+02    0.80186E-05   -0.75857E-05  2400   0.282E-02    0.502E-03
DAV:   6    -0.353037932843E+02   -0.42644E-06   -0.30646E-06  2224   0.547E-03
   1 F= -.35303793E+02 E0= -.35303793E+02  d E =-.729099E-13

The lowest states of the two searches for Ba6MgZnFeAgBr20, in the potential:
group  atoms  Å³/atom  meV/atom
P1        30    31.83       0.0
P1        30    32.55       0.3
P1        60    31.47       1.1
P1        30    31.47       1.1
P1        60    31.89       1.6
P1        60    32.31       1.8
P1        60    32.25       8.0
P1        60    32.16       8.2
P1        60    32.18       8.2
P1        60    33.04       8.5
P1        60    31.91      10.3
P1        60    32.03      10.5

The lowest of them:
P1; a 9.355, b 9.868, c 11.519, α 76.0, β 79.9, γ 68.4
Ba 0.890 0.076 0.959
Ba 0.853 0.568 0.187
Ba 0.313 0.015 0.187
Ba 0.809 0.001 0.410
Ba 0.658 0.551 0.626
Ba 0.195 0.413 0.794
Mg 0.424 0.414 0.393
Zn 0.162 0.212 0.520
Fe 0.780 0.790 0.810
Ag 0.446 0.474 0.049
Br 0.013 0.821 0.199
Br 0.458 0.620 0.203
Br 0.718 0.352 0.430
Br 0.119 0.447 0.382
Br 0.154 0.000 0.464
Br 0.626 0.791 0.374
Br 0.921 0.690 0.618
Br 0.332 0.590 0.548
Br 0.405 0.188 0.582
Br 0.765 0.039 0.704
Br 0.047 0.751 0.873
Br 0.524 0.810 0.770
Br 0.553 0.341 0.862
Br 0.976 0.278 0.691
Br 0.236 0.072 0.921
Br 0.658 0.884 0.016
Br 0.825 0.516 0.918
Br 0.198 0.387 0.075
Br 0.515 0.203 0.258
Br 0.928 0.208 0.178
Ba has 7 to 9 Br at 3.14–3.63 Å; Mg has 6 Br at 2.61–2.77 Å; Zn has 4 Br at 2.36–2.43 Å; Fe has 6 Br at 2.44–2.67 Å; Ag has 4 Br at 2.58–3.08 Å.

The lowest states of the two searches for Ba4MgZnFeAgBr16, in the potential:
group  atoms  Å³/atom  meV/atom
P1        24    30.35       0.0
P1        48    30.33       0.1
P1        24    30.31       0.2
P1        24    30.43       0.8
P1        24    30.40       1.7
P1        24    30.42       2.6
P1        24    33.15       3.3
P1        24    33.49       3.9
P1        24    33.48       4.9
P1        48    33.70       5.6
P1        48    33.58       5.8
P1        48    33.62       5.8

The lowest of them:
P1; a 6.786, b 9.273, c 12.296, α 100.4, β 91.1, γ 106.3
Ba 0.628 0.703 0.714
Ba 0.885 0.303 0.784
Ba 0.374 0.299 0.291
Ba 0.111 0.708 0.198
Mg 0.483 0.477 0.996
Zn 0.236 0.001 0.977
Fe 0.009 0.500 0.497
Ag 0.269 0.988 0.517
Br 0.111 0.383 0.038
Br 0.103 0.622 0.697
Br 0.553 0.219 0.026
Br 0.835 0.624 0.942
Br 0.525 0.005 0.685
Br 0.652 0.382 0.546
Br 0.021 0.000 0.819
Br 0.393 0.377 0.788
Br 0.918 0.751 0.472
Br 0.027 0.011 0.135
Br 0.364 0.623 0.454
Br 0.088 0.246 0.517
Br 0.582 0.619 0.197
Br 0.397 0.797 0.970
Br 0.906 0.385 0.295
Br 0.466 0.996 0.332
Ba has 9 or 10 Br at 3.15–3.63 Å; Mg has 5 Br at 2.53–2.66 Å; Zn has 4 Br at 2.40–2.48 Å; Fe has 6 Br at 2.47–2.64 Å; Ag has 4 Br at 2.63–2.98 Å.

The lowest states of the two searches for Ba5Mg2ZnFeAgBr20, in the potential:
group  atoms  Å³/atom  meV/atom
P1        60    30.78       0.0
P1        60    31.57       0.2
P1        30    31.63       0.4
P1        30    31.63       0.4
P1        30    31.32       1.0
P1        30    30.87       1.0
P1        60    31.37       2.0
P1        60    31.68       2.3
P1        30    31.74       3.6
P1        30    30.97       3.8
P1        60    31.73       5.4
P1        60    31.41       7.3

The lowest of them:
P1; a 9.549, b 12.729, c 16.336, α 104.7, β 104.7, γ 92.0
Ba 0.793 0.785 0.616
Ba 0.113 0.174 0.780
Ba 0.248 0.910 0.539
Ba 0.745 0.064 0.466
Ba 0.211 0.220 0.404
Ba 0.263 0.294 0.105
Ba 0.590 0.671 0.301
Ba 0.737 0.428 0.023
Ba 0.058 0.802 0.178
Ba 0.235 0.567 0.955
Mg 0.723 0.257 0.272
Mg 0.056 0.487 0.296
Mg 0.656 0.742 0.955
Mg 0.276 0.744 0.747
Zn 0.403 0.999 0.167
Zn 0.978 0.543 0.705
Fe 0.598 0.997 0.842
Fe 0.600 0.352 0.635
Ag 0.419 0.585 0.497
Ag 0.965 0.003 0.009
Br 0.669 0.567 0.460
Br 0.125 0.904 0.706
Br 0.896 0.833 0.445
Br 0.448 0.076 0.742
Br 0.801 0.052 0.676
Br 0.539 0.855 0.474
Br 0.554 0.910 0.264
Br 0.098 0.140 0.566
Br 0.481 0.163 0.555
Br 0.218 0.960 0.358
Br 0.803 0.328 0.576
Br 0.550 0.218 0.358
Br 0.881 0.104 0.304
Br 0.791 0.911 0.076
Br 0.772 0.867 0.831
Br 0.189 0.092 0.190
Br 0.539 0.123 0.120
Br 0.940 0.398 0.389
Br 0.448 0.765 0.653
Br 0.199 0.665 0.406
Br 0.156 0.076 0.945
Br 0.598 0.410 0.199
Br 0.397 0.339 0.945
Br 0.884 0.612 0.221
Br 0.253 0.587 0.162
Br 0.017 0.357 0.946
Br 0.135 0.416 0.753
Br 0.568 0.655 0.066
Br 0.884 0.635 0.973
Br 0.641 0.345 0.780
Br 0.255 0.838 0.054
Br 0.087 0.716 0.831
Br 0.456 0.620 0.828
Br 0.378 0.430 0.581
Br 0.296 0.404 0.314
Br 0.732 0.571 0.702
Br 0.077 0.612 0.604
Br 0.442 0.905 0.901
Br 0.944 0.316 0.157
Br 0.733 0.146 0.952
Ba has 6 to 9 Br at 3.09–3.74 Å; Mg has 4 to 6 Br at 2.54–2.86 Å; Zn has 4 Br at 2.38–2.57 Å; Fe has 4 Br at 2.33–2.50 Å; Ag has 4 Br at 2.56–3.06 Å.

The lowest states of the two searches for Ba5MgZnFeAg2Br20, in the potential:
group  atoms  Å³/atom  meV/atom
P1        60    31.85       0.0
P1        60    33.52       1.7
P1        60    31.84       2.1
P1        60    31.77       2.6
P1        60    31.58       2.7
P1        60    31.76       3.0
P1        60    31.65       3.6
P1        60    31.60       5.7
P1        60    31.60       5.8
P1        60    31.57       6.4
P1        60    32.50       6.6
P1        60    31.54       6.6

The lowest of them:
P1; a 12.512, b 12.560, c 13.696, α 96.3, β 96.8, γ 114.7
Ba 0.812 0.760 0.177
Ba 0.176 0.737 0.268
Ba 0.795 0.437 0.373
Ba 0.578 0.392 0.959
Ba 0.585 0.032 0.178
Ba 0.777 0.921 0.874
Ba 0.998 0.640 0.873
Ba 0.040 0.155 0.351
Ba 0.139 0.936 0.597
Ba 0.652 0.873 0.485
Mg 0.409 0.628 0.085
Mg 0.113 0.540 0.603
Zn 0.207 0.289 0.887
Zn 0.414 0.077 0.424
Fe 0.462 0.961 0.861
Fe 0.636 0.508 0.612
Ag 0.379 0.256 0.200
Ag 0.940 0.357 0.063
Ag 0.102 0.006 0.997
Ag 0.950 0.211 0.687
Br 0.061 0.643 0.461
Br 0.068 0.810 0.079
Br 0.539 0.536 0.158
Br 0.544 0.421 0.447
Br 0.765 0.692 0.398
Br 0.826 0.507 0.634
Br 0.894 0.552 0.185
Br 0.754 0.660 0.929
Br 0.872 0.258 0.221
Br 0.813 0.386 0.904
Br 0.307 0.191 0.988
Br 0.338 0.027 0.244
Br 0.594 0.288 0.171
Br 0.627 0.151 0.427
Br 0.654 0.097 0.959
Br 0.519 0.394 0.715
Br 0.587 0.804 0.041
Br 0.728 0.052 0.696
Br 0.178 0.743 0.718
Br 0.183 0.571 0.067
Br 0.342 0.904 0.983
Br 0.445 0.768 0.263
Br 0.485 0.803 0.777
Br 0.365 0.893 0.491
Br 0.367 0.491 0.909
Br 0.321 0.562 0.567
Br 0.969 0.334 0.496
Br 0.013 0.223 0.930
Br 0.075 0.446 0.759
Br 0.213 0.329 0.214
Br 0.195 0.211 0.719
Br 0.265 0.452 0.392
Br 0.413 0.080 0.762
Br 0.302 0.169 0.496
Br 0.766 0.965 0.301
Br 0.670 0.710 0.654
Br 0.939 0.025 0.541
Br 0.001 0.893 0.803
Br 0.057 0.902 0.346
Br 0.934 0.016 0.101
Ba has 7 to 9 Br at 3.12–3.72 Å; Mg has 5 Br at 2.52–2.72 Å; Zn has 4 Br at 2.36–2.49 Å; Fe has 4 Br at 2.31–2.41 Å; Ag has 4 or 5 Br at 2.61–3.16 Å; Br–Br contacts of 2.49–2.59 Å.

The lowest states of the two searches for Ba5MgZnFe2AgBr20, in the potential:
group  atoms  Å³/atom  meV/atom
P1        60    31.05       0.0
P1        60    30.74       0.1
P1        60    30.63       0.6
P1        60    30.76       0.6
P1        60    30.62       1.0
P1        60    30.72       1.0
P1        30    30.20       1.4
P1        60    30.80       2.9
P1        60    30.68       3.7
P1        60    30.68       3.9
P1        60    30.57       4.0
P1        60    30.62       4.3

The lowest of them:
P1; a 11.172, b 12.573, c 15.235, α 105.5, β 92.1, γ 113.7
Ba 0.603 0.969 0.011
Ba 0.708 0.173 0.788
Ba 0.045 0.398 0.129
Ba 0.572 0.401 0.090
Ba 0.424 0.628 0.410
Ba 0.863 0.849 0.211
Ba 0.228 0.206 0.321
Ba 0.522 0.418 0.665
Ba 0.042 0.365 0.573
Ba 0.914 0.618 0.893
Mg 0.832 0.632 0.392
Mg 0.267 0.565 0.884
Zn 0.908 0.755 0.631
Zn 0.382 0.722 0.133
Fe 0.998 0.009 0.997
Fe 0.637 0.281 0.331
Fe 0.428 0.970 0.483
Fe 0.403 0.776 0.737
Ag 0.026 0.999 0.514
Ag 0.079 0.146 0.791
Br 0.912 0.120 0.138
Br 0.536 0.413 0.427
Br 0.737 0.250 0.014
Br 0.099 0.945 0.667
Br 0.606 0.402 0.874
Br 0.769 0.689 0.738
Br 0.814 0.434 0.271
Br 0.737 0.237 0.446
Br 0.648 0.636 0.272
Br 0.271 0.793 0.507
Br 0.941 0.588 0.527
Br 0.325 0.393 0.207
Br 0.753 0.761 0.514
Br 0.427 0.982 0.848
Br 0.600 0.921 0.437
Br 0.884 0.596 0.099
Br 0.832 0.013 0.877
Br 0.492 0.167 0.181
Br 0.128 0.984 0.130
Br 0.022 0.803 0.364
Br 0.473 0.127 0.626
Br 0.034 0.430 0.920
Br 0.245 0.230 0.534
Br 0.591 0.893 0.196
Br 0.120 0.416 0.376
Br 0.251 0.674 0.247
Br 0.261 0.372 0.770
Br 0.160 0.207 0.980
Br 0.162 0.639 0.760
Br 0.792 0.809 0.998
Br 0.400 0.546 0.029
Br 0.813 0.398 0.698
Br 0.276 0.768 0.014
Br 0.943 0.081 0.380
Br 0.087 0.895 0.891
Br 0.365 0.569 0.603
Br 0.358 0.022 0.359
Br 0.909 0.133 0.651
Br 0.584 0.885 0.667
Br 0.497 0.702 0.850
Ba has 7 to 10 Br at 3.11–3.84 Å; Mg has 5 or 6 Br at 2.49–2.75 Å; Zn has 4 Br at 2.37–2.47 Å; Fe has 4 to 6 Br at 2.32–2.71 Å; Ag has 5 or 6 Br at 2.74–3.31 Å.

The lowest states of the two searches for Ba5MgZn2FeAgBr20, in the potential:
group  atoms  Å³/atom  meV/atom
P1        30    31.23       0.0
P1        30    31.93       1.9
P1        30    31.36       2.9
P1        60    31.32       3.3
P1        30    31.35      11.6
P1        30    32.68      12.4
P1        60    31.48      15.2
P1        60    31.43      15.3
P1        60    31.75      15.6
P1        60    31.69      15.6
P1        30    31.63      15.6
P1        60    31.38      15.7

The lowest of them:
P1; a 10.016, b 10.438, c 10.651, α 109.6, β 100.2, γ 109.2
Ba 0.162 0.388 0.350
Ba 0.319 0.429 0.958
Ba 0.565 0.168 0.222
Ba 0.708 0.198 0.824
Ba 0.922 0.711 0.143
Mg 0.779 0.603 0.593
Zn 0.503 0.758 0.836
Zn 0.377 0.835 0.339
Fe 0.079 0.972 0.577
Ag 0.968 0.019 0.916
Br 0.273 0.537 0.705
Br 0.801 0.529 0.806
Br 0.992 0.158 0.717
Br 0.445 0.971 0.884
Br 0.507 0.401 0.470
Br 0.342 0.162 0.700
Br 0.181 0.772 0.445
Br 0.056 0.834 0.737
Br 0.842 0.122 0.102
Br 0.603 0.055 0.475
Br 0.821 0.770 0.427
Br 0.431 0.622 0.299
Br 0.267 0.847 0.127
Br 0.072 0.058 0.380
Br 0.037 0.450 0.064
Br 0.882 0.426 0.450
Br 0.671 0.812 0.706
Br 0.604 0.749 0.053
Br 0.637 0.405 0.079
Br 0.252 0.194 0.098
Ba has 8 or 9 Br at 3.22–3.72 Å; Mg has 6 Br at 2.59–2.86 Å; Zn has 4 Br at 2.38–2.45 Å; Fe has 6 Br at 2.48–2.70 Å; Ag has 5 Br at 2.66–2.94 Å.
